# A search under pressure: TbNd2Zr3

DFT here is VASP in r²SCAN+rVV10.

S63 at 5 GPa, as DFT relaxed it:
Cmcm; a 3.261, b 37.097, c 5.119, α 90.0, β 90.0, γ 90.0
Tb 4c 0.000 0.630 0.250
Nd 4c 0.000 0.725 0.250
Nd 4c 0.500 0.679 0.750
Zr 4c 0.000 0.523 0.750
Zr 4c 0.500 0.594 0.750
Zr 4c 0.000 0.950 0.750
Tb has 13 neighbours at 3.26–3.55 Å; Nd has 12 neighbours at 3.15–3.55 Å; Zr has 11 or 12 neighbours at 3.03–3.37 Å.

VASP's OSZICAR for S63 at 5 GPa, and the stress from its OUTCAR, to which the script adds a correction for the finite basis (the Pulay stress):
       N       E                     dE             d eps       ncg     rms          rms(c)
DAV:   1    -0.609010186401E+03   -0.60901E+03   -0.14985E+03 12348   0.710E+01    0.372E+01
DAV:   2    -0.111408803249E+04   -0.50508E+03   -0.15862E+04 11788   0.133E+02    0.679E+01
DAV:   3    -0.288370634359E+03    0.82572E+03   -0.33221E+03 11540   0.147E+02    0.279E+01
DAV:   4    -0.317320139669E+03   -0.28950E+02   -0.65748E+02 10136   0.715E+01    0.180E+01
DAV:   5    -0.320000148361E+03   -0.26800E+01   -0.11115E+02 11600   0.269E+01    0.936E+00
DAV:   6    -0.324349518967E+03   -0.43494E+01   -0.32506E+01 11392   0.135E+01    0.640E+00
DAV:   7    -0.323679186540E+03    0.67033E+00   -0.10294E+01 10752   0.704E+00    0.464E+00
DAV:   8    -0.323989099734E+03   -0.30991E+00   -0.14597E+00 10544   0.317E+00    0.473E+00
DAV:   9    -0.324016396393E+03   -0.27297E-01   -0.18667E-01 12640   0.110E+00    0.465E+00
DAV:  10    -0.324042961893E+03   -0.26566E-01   -0.48182E-02 10808   0.689E-01    0.496E+00
DAV:  11    -0.324031459146E+03    0.11503E-01   -0.20216E+00 10632   0.605E+00    0.521E+00
DAV:  12    -0.324149039324E+03   -0.11758E+00   -0.83497E-01 12032   0.331E+00    0.725E+00
DAV:  13    -0.324052868630E+03    0.96171E-01   -0.16356E-01 10184   0.166E+00    0.590E+00
DAV:  14    -0.323916452947E+03    0.13642E+00   -0.13607E-01 10988   0.162E+00    0.412E+00
DAV:  15    -0.323791623224E+03    0.12483E+00   -0.17851E-01 11440   0.171E+00    0.228E+00
DAV:  16    -0.323771831939E+03    0.19791E-01   -0.70798E-02 12164   0.846E-01    0.132E+00
DAV:  17    -0.323763835985E+03    0.79960E-02   -0.19147E-02 11312   0.489E-01    0.848E-01
DAV:  18    -0.323763154368E+03    0.68162E-03   -0.13317E-02 10200   0.369E-01    0.423E-01
DAV:  19    -0.323762303919E+03    0.85045E-03   -0.44369E-03 11496   0.257E-01    0.148E-01
DAV:  20    -0.323762401838E+03   -0.97919E-04   -0.75685E-04 10680   0.101E-01    0.171E-01
DAV:  21    -0.323762229723E+03    0.17211E-03   -0.24383E-04 11136   0.591E-02    0.118E-01
DAV:  22    -0.323762182609E+03    0.47114E-04   -0.15555E-04 10688   0.396E-02    0.701E-02
DAV:  23    -0.323762144505E+03    0.38103E-04   -0.72962E-05 10832   0.308E-02    0.374E-02
DAV:  24    -0.323762145063E+03   -0.55789E-06   -0.15428E-05  8764   0.123E-02
   1 F= -.32376215E+03 E0= -.32373098E+03  d E =-.623370E-01
  in kB      46.59024    46.66175    46.67808     0.00000     0.00000     0.00000
  external pressure =       46.64 kB  Pullay stress =        0.00 kB

S199 at 5 GPa, as DFT relaxed it:
Pm; a 3.258, b 5.140, c 36.994, α 90.0, β 92.5, γ 90.0
Tb 1b 0.965 0.500 0.371
Tb 1a 0.835 0.000 0.111
Tb 1b 0.211 0.500 0.870
Tb 1a 0.084 0.000 0.612
Nd 1b 0.013 0.500 0.468
Nd 1a 0.490 0.000 0.421
Nd 1a 0.787 0.000 0.015
Nd 1b 0.312 0.500 0.062
Nd 1b 0.261 0.500 0.966
Nd 1a 0.737 0.000 0.920
Nd 1a 0.537 0.000 0.516
Nd 1b 0.059 0.500 0.561
Zr 1a 0.910 0.000 0.265
Zr 1a 0.447 0.000 0.336
Zr 1b 0.353 0.500 0.147
Zr 1a 0.374 0.000 0.191
Zr 1b 0.423 0.500 0.291
Zr 1b 0.888 0.500 0.218
Zr 1a 0.158 0.000 0.764
Zr 1a 0.692 0.000 0.835
Zr 1b 0.600 0.500 0.645
Zr 1a 0.622 0.000 0.690
Zr 1b 0.672 0.500 0.790
Zr 1b 0.136 0.500 0.717
Tb has 12 or 13 neighbours at 3.20–3.90 Å; Nd has 11 to 13 neighbours at 3.14–3.90 Å; Zr has 11 or 12 neighbours at 3.04–3.51 Å.

VASP's OSZICAR for S199 at 5 GPa, and the stress from its OUTCAR, to which the script adds a correction for the finite basis (the Pulay stress):
       N       E                     dE             d eps       ncg     rms          rms(c)
DAV:   1    -0.143452271368E+04   -0.14345E+04   -0.46233E+03 13332   0.941E+01    0.661E+01
DAV:   2    -0.174806252864E+05   -0.16046E+05   -0.21894E+05 13524   0.425E+02    0.679E+02
DAV:   3    -0.802523890512E+04    0.94554E+04   -0.13837E+04 11452   0.478E+02    0.237E+02
DAV:   4    -0.535594547953E+03    0.74896E+04   -0.23656E+04 14328   0.236E+02    0.115E+02
DAV:   5    -0.522803707276E+03    0.12791E+02   -0.80471E+03 12136   0.230E+02    0.552E+01
DAV:   6    -0.988589816343E+03   -0.46579E+03   -0.59591E+03 12172   0.137E+02    0.606E+01
DAV:   7    -0.601469699317E+03    0.38712E+03   -0.19311E+03 12680   0.810E+01    0.270E+01
DAV:   8    -0.660089975819E+03   -0.58620E+02   -0.82729E+02 11224   0.496E+01    0.286E+01
DAV:   9    -0.650908575482E+03    0.91814E+01   -0.18746E+02 11704   0.261E+01    0.218E+01
DAV:  10    -0.658346834117E+03   -0.74383E+01   -0.54829E+01 10816   0.136E+01    0.198E+01
DAV:  11    -0.652787214620E+03    0.55596E+01   -0.19665E+01 10624   0.893E+00    0.171E+01
DAV:  12    -0.654357362637E+03   -0.15701E+01   -0.59463E+00 11088   0.530E+00    0.190E+01
DAV:  13    -0.650694854786E+03    0.36625E+01   -0.42732E+00  9620   0.300E+00    0.154E+01
DAV:  14    -0.649897491512E+03    0.79736E+00   -0.23113E+00 10768   0.297E+00    0.137E+01
DAV:  15    -0.648039600471E+03    0.18579E+01   -0.30765E+00 10264   0.339E+00    0.775E+00
DAV:  16    -0.647730000127E+03    0.30960E+00   -0.31328E+00 11176   0.287E+00    0.661E+00
DAV:  17    -0.647847561396E+03   -0.11756E+00   -0.45222E-01 10360   0.143E+00    0.649E+00
DAV:  18    -0.647849890461E+03   -0.23291E-02   -0.52824E-02 12224   0.601E-01    0.646E+00
DAV:  19    -0.647871562260E+03   -0.21672E-01   -0.63959E-02 10572   0.689E-01    0.623E+00
DAV:  20    -0.647575947049E+03    0.29562E+00   -0.14332E+00 10504   0.228E+00    0.428E+00
DAV:  21    -0.647614532041E+03   -0.38585E-01   -0.45959E-01 10768   0.130E+00    0.477E+00
DAV:  22    -0.647586603312E+03    0.27929E-01   -0.78927E-02 10472   0.670E-01    0.438E+00
DAV:  23    -0.647578097329E+03    0.85060E-02   -0.23281E-02 12328   0.465E-01    0.417E+00
DAV:  24    -0.647523025485E+03    0.55072E-01   -0.24499E-01 10288   0.126E+00    0.257E+00
DAV:  25    -0.647543121492E+03   -0.20096E-01   -0.18356E-01 10876   0.108E+00    0.241E+00
DAV:  26    -0.647535888299E+03    0.72332E-02   -0.31487E-02 10392   0.498E-01    0.230E+00
DAV:  27    -0.647537102035E+03   -0.12137E-02   -0.33745E-03 12328   0.143E-01    0.230E+00
DAV:  28    -0.647535125580E+03    0.19765E-02   -0.28021E-04 10168   0.434E-02    0.229E+00
DAV:  29    -0.647538067650E+03   -0.29421E-02   -0.13394E-03 10264   0.942E-02    0.231E+00
DAV:  30    -0.647542034673E+03   -0.39670E-02   -0.31498E-03 10880   0.150E-01    0.236E+00
DAV:  31    -0.647538802839E+03    0.32318E-02   -0.21381E-03 10496   0.170E-01    0.235E+00
DAV:  32    -0.647575056703E+03   -0.36254E-01   -0.92647E-02 11528   0.102E+00    0.280E+00
DAV:  33    -0.647575022186E+03    0.34517E-04   -0.20543E-02 10400   0.370E-01    0.287E+00
DAV:  34    -0.647573782811E+03    0.12394E-02   -0.16352E-03 12496   0.111E-01    0.287E+00
DAV:  35    -0.647575311462E+03   -0.15287E-02   -0.18765E-04 11464   0.374E-02    0.289E+00
DAV:  36    -0.647567690176E+03    0.76213E-02   -0.30411E-03 11824   0.153E-01    0.283E+00
DAV:  37    -0.647508220670E+03    0.59470E-01   -0.21566E-01 11400   0.145E+00    0.172E+00
DAV:  38    -0.647537323616E+03   -0.29103E-01   -0.18104E-01 11800   0.111E+00    0.238E+00
DAV:  39    -0.647525238554E+03    0.12085E-01   -0.21052E-02  9804   0.434E-01    0.217E+00
DAV:  40    -0.647527412351E+03   -0.21738E-02   -0.17953E-03 11984   0.127E-01    0.218E+00
DAV:  41    -0.647526918939E+03    0.49341E-03   -0.13093E-03  9852   0.717E-02    0.213E+00
DAV:  42    -0.647514297310E+03    0.12622E-01   -0.14957E-02 11440   0.327E-01    0.171E+00
DAV:  43    -0.647512877894E+03    0.14194E-02   -0.63115E-03 11336   0.187E-01    0.153E+00
DAV:  44    -0.647513234000E+03   -0.35611E-03   -0.55140E-04 10656   0.703E-02    0.152E+00
DAV:  45    -0.647509566755E+03    0.36672E-02   -0.35081E-03 11864   0.179E-01    0.134E+00
DAV:  46    -0.647506270997E+03    0.32958E-02   -0.62408E-03 12368   0.233E-01    0.105E+00
DAV:  47    -0.647580507392E+03   -0.74236E-01   -0.39203E-01 11688   0.201E+00    0.268E+00
DAV:  48    -0.647562133275E+03    0.18374E-01   -0.76810E-02  9872   0.769E-01    0.260E+00
DAV:  49    -0.647542500324E+03    0.19633E-01   -0.10784E-02 10976   0.341E-01    0.224E+00
DAV:  50    -0.647511311026E+03    0.31189E-01   -0.36287E-02 11944   0.544E-01    0.144E+00
DAV:  51    -0.647506558886E+03    0.47521E-02   -0.16829E-02 11752   0.328E-01    0.105E+00
DAV:  52    -0.647499741302E+03    0.68176E-02   -0.11159E-02 12500   0.323E-01    0.594E-01
DAV:  53    -0.647498578258E+03    0.11630E-02   -0.83853E-03 12352   0.229E-01    0.282E-01
DAV:  54    -0.647498549856E+03    0.28402E-04   -0.12767E-03 12124   0.102E-01    0.165E-01
DAV:  55    -0.647498481273E+03    0.68584E-04   -0.93548E-04 12160   0.860E-02    0.691E-02
DAV:  56    -0.647498485116E+03   -0.38437E-05   -0.18766E-04 10032   0.382E-02    0.542E-02
DAV:  57    -0.647498453698E+03    0.31418E-04   -0.21745E-04 10312   0.500E-02    0.593E-02
DAV:  58    -0.647498455681E+03   -0.19827E-05   -0.43215E-05  8384   0.189E-02
   1 F= -.64749846E+03 E0= -.64744297E+03  d E =-.110968E+00
  in kB      46.28181    46.40803    46.31514     0.00000     0.00000     0.02863
  external pressure =       46.33 kB  Pullay stress =        0.00 kB

S185 at 5 GPa, as DFT relaxed it:
Cm; a 38.498, b 3.260, c 15.356, α 90.0, β 105.4, γ 90.0
Tb 2a 0.508 0.000 0.914
Tb 2a 0.768 0.000 0.920
Tb 2a 0.508 0.000 0.246
Tb 2a 0.768 0.000 0.254
Tb 2a 0.508 0.000 0.580
Tb 2a 0.818 0.500 0.450
Nd 2a 0.912 0.500 0.848
Nd 2a 0.959 0.000 0.714
Nd 2a 0.864 0.000 0.986
Nd 2a 0.817 0.500 0.119
Nd 2a 0.913 0.500 0.185
Nd 2a 0.959 0.000 0.046
Nd 2a 0.864 0.000 0.316
Nd 2a 0.769 0.000 0.587
Nd 2a 0.911 0.500 0.517
Nd 2a 0.959 0.000 0.383
Nd 2a 0.863 0.000 0.649
Nd 2a 0.818 0.500 0.790
Zr 2a 0.615 0.000 0.818
Zr 2a 0.544 0.500 0.771
Zr 2a 0.732 0.500 0.063
Zr 2a 0.689 0.500 0.867
Zr 2a 0.588 0.500 0.967
Zr 2a 0.661 0.000 0.015
Zr 2a 0.615 0.000 0.151
Zr 2a 0.544 0.500 0.104
Zr 2a 0.732 0.500 0.396
Zr 2a 0.689 0.500 0.200
Zr 2a 0.588 0.500 0.300
Zr 2a 0.661 0.000 0.348
Zr 2a 0.615 0.000 0.484
Zr 2a 0.544 0.500 0.437
Zr 2a 0.732 0.500 0.729
Zr 2a 0.688 0.500 0.533
Zr 2a 0.588 0.500 0.633
Zr 2a 0.661 0.000 0.683
Tb has 12 or 13 neighbours at 3.19–3.60 Å; Nd has 12 or 13 neighbours at 3.14–3.60 Å; Zr has 11 or 12 neighbours at 3.02–3.45 Å.

VASP's OSZICAR for S185 at 5 GPa, and the stress from its OUTCAR, to which the script adds a correction for the finite basis (the Pulay stress):
       N       E                     dE             d eps       ncg     rms          rms(c)
DAV:   1    -0.139619920752E+04   -0.13962E+04   -0.11878E+03 23670   0.572E+01    0.689E+01
DAV:   2    -0.309481242857E+04   -0.16986E+04   -0.33186E+04 25260   0.150E+02    0.119E+02
DAV:   3    -0.849773715155E+03    0.22450E+04   -0.76550E+03 24420   0.148E+02    0.566E+01
DAV:   4    -0.944779354073E+03   -0.95006E+02   -0.21134E+03 21150   0.755E+01    0.338E+01
DAV:   5    -0.958924917746E+03   -0.14146E+02   -0.38824E+02 22875   0.299E+01    0.209E+01
DAV:   6    -0.971375649901E+03   -0.12451E+02   -0.99795E+01 24255   0.149E+01    0.146E+01
DAV:   7    -0.974114627214E+03   -0.27390E+01   -0.19408E+01 20910   0.818E+00    0.115E+01
DAV:   8    -0.972979436471E+03    0.11352E+01   -0.45711E+00 21270   0.409E+00    0.106E+01
DAV:   9    -0.973146407973E+03   -0.16697E+00   -0.11371E+00 21690   0.236E+00    0.913E+00
DAV:  10    -0.972083543823E+03    0.10629E+01   -0.10462E+00 20085   0.205E+00    0.658E+00
DAV:  11    -0.971382502008E+03    0.70104E+00   -0.13232E+00 20565   0.244E+00    0.387E+00
DAV:  12    -0.971190648964E+03    0.19185E+00   -0.61589E-01 20880   0.175E+00    0.235E+00
DAV:  13    -0.971166821606E+03    0.23827E-01   -0.23640E-01 21600   0.966E-01    0.173E+00
DAV:  14    -0.971139408792E+03    0.27413E-01   -0.13938E-01 21105   0.776E-01    0.106E+00
DAV:  15    -0.971134645145E+03    0.47636E-02   -0.56645E-02 20370   0.613E-01    0.619E-01
DAV:  16    -0.971131516155E+03    0.31290E-02   -0.35024E-02 21570   0.425E-01    0.384E-01
DAV:  17    -0.971132148556E+03   -0.63240E-03   -0.93976E-03 20910   0.261E-01    0.211E-01
DAV:  18    -0.971132154791E+03   -0.62349E-05   -0.32123E-03 21060   0.144E-01    0.881E-02
DAV:  19    -0.971132179620E+03   -0.24829E-04   -0.74078E-04 20235   0.783E-02    0.587E-02
DAV:  20    -0.971132163816E+03    0.15804E-04   -0.25137E-04 20175   0.398E-02    0.404E-02
DAV:  21    -0.971132172269E+03   -0.84527E-05   -0.10712E-04 17130   0.273E-02
   1 F= -.97113217E+03 E0= -.97104480E+03  d E =-.174744E+00
  in kB      46.51932    46.23794    46.79362     0.00000    -0.00000    -0.09106
  external pressure =       46.52 kB  Pullay stress =        0.00 kB

Tb at 5 GPa, as DFT relaxed it:
R-3m; a 3.459, b 3.459, c 24.842, α 90.0, β 90.0, γ 120.0
Tb 3a 0.000 0.000 0.000
Tb 6c 0.000 0.000 0.778
Tb has 12 neighbours at 3.41–3.46 Å.

VASP's OSZICAR for Tb at 5 GPa, and the stress from its OUTCAR, to which the script adds a correction for the finite basis (the Pulay stress):
       N       E                     dE             d eps       ncg     rms          rms(c)
DAV:   1    -0.928019077730E+02   -0.92802E+02   -0.11865E+00  8848   0.577E+00    0.313E+00
DAV:   2    -0.928053585406E+02   -0.34508E-02   -0.85057E-02 10340   0.129E+00    0.243E+00
DAV:   3    -0.928086125183E+02   -0.32540E-02   -0.60351E-02  9820   0.104E+00    0.101E+00
DAV:   4    -0.928032609392E+02    0.53516E-02   -0.36132E-02  9796   0.791E-01    0.570E-01
DAV:   5    -0.928035277529E+02   -0.26681E-03   -0.20968E-03  9056   0.237E-01    0.123E-01
DAV:   6    -0.928035005061E+02    0.27247E-04   -0.20655E-04 10376   0.617E-02    0.139E-01
DAV:   7    -0.928034236091E+02    0.76897E-04   -0.46822E-05  9936   0.388E-02    0.362E-02
DAV:   8    -0.928034053484E+02    0.18261E-04   -0.18841E-05  9492   0.172E-02    0.211E-02
DAV:   9    -0.928034012235E+02    0.41249E-05   -0.39460E-06  9300   0.103E-02    0.567E-03
DAV:  10    -0.928034032188E+02   -0.19953E-05   -0.17277E-07  5492   0.323E-03    0.364E-03
DAV:  11    -0.928034027140E+02    0.50485E-06   -0.19033E-07  5516   0.227E-03
   1 F= -.92803403E+02 E0= -.92796661E+02  d E =-.134837E-01
  in kB      49.62036    49.62036    46.99455     0.00000     0.00000     0.00000
  external pressure =       48.75 kB  Pullay stress =        0.00 kB

Nd at 5 GPa, as DFT relaxed it:
Fm-3m; a 4.948, b 4.948, c 4.948, α 90.0, β 90.0, γ 90.0
Nd 4b 0.500 0.000 0.000
Nd has 12 neighbours at 3.50 Å.

VASP's OSZICAR for Nd at 5 GPa, and the stress from its OUTCAR, to which the script adds a correction for the finite basis (the Pulay stress):
       N       E                     dE             d eps       ncg     rms          rms(c)
DAV:   1    -0.291124602380E+02   -0.29112E+02   -0.25257E-01  6624   0.193E+00    0.492E-01
DAV:   2    -0.291109306389E+02    0.15296E-02   -0.48189E-03  5440   0.258E-01    0.222E-01
DAV:   3    -0.291107374991E+02    0.19314E-03   -0.17347E-03  6928   0.135E-01    0.586E-02
DAV:   4    -0.291109041073E+02   -0.16661E-03   -0.24207E-04  4864   0.463E-02    0.172E-02
DAV:   5    -0.291109090366E+02   -0.49293E-05   -0.16262E-05  6240   0.144E-02    0.538E-03
DAV:   6    -0.291109098959E+02   -0.85927E-06   -0.94385E-07  7552   0.256E-03    0.200E-03
DAV:   7    -0.291109099573E+02   -0.61468E-07   -0.25882E-08  4080   0.560E-04
   1 F= -.29110910E+02 E0= -.29106230E+02  d E =-.936059E-02
  in kB      54.21985    54.21985    54.21985     0.00000     0.00000    -0.00000
  external pressure =       54.22 kB  Pullay stress =        0.00 kB

Zr at 5 GPa, as DFT relaxed it:
P6/mmm; a 4.944, b 4.944, c 3.108, α 90.0, β 90.0, γ 120.0
Zr 1b 0.000 0.000 0.500
Zr 2c 0.333 0.667 0.000
Zr has 11 or 14 neighbours at 2.85–3.25 Å.

VASP's OSZICAR for Zr at 5 GPa, and the stress from its OUTCAR, to which the script adds a correction for the finite basis (the Pulay stress):
       N       E                     dE             d eps       ncg     rms          rms(c)
DAV:   1    -0.731038761112E+02   -0.73104E+02   -0.31277E+00  4512   0.120E+01    0.185E+00
DAV:   2    -0.730386941467E+02    0.65182E-01   -0.70086E-01  6232   0.518E+00    0.117E+00
DAV:   3    -0.729945687330E+02    0.44125E-01   -0.17333E-01  5704   0.218E+00    0.516E-01
DAV:   4    -0.729940456906E+02    0.52304E-03   -0.42296E-02  4600   0.145E+00    0.121E-01
DAV:   5    -0.729935235873E+02    0.52210E-03   -0.29122E-03  5296   0.365E-01    0.410E-02
DAV:   6    -0.729934662472E+02    0.57340E-04   -0.23388E-04  5240   0.122E-01    0.183E-02
DAV:   7    -0.729933887079E+02    0.77539E-04   -0.29660E-05  4904   0.384E-02    0.367E-03
DAV:   8    -0.729933985540E+02   -0.98461E-05   -0.24579E-06  4720   0.111E-02    0.996E-04
DAV:   9    -0.729934057474E+02   -0.71934E-05   -0.45385E-07  3296   0.551E-03    0.421E-04
DAV:  10    -0.729934084113E+02   -0.26639E-05   -0.67282E-08  3264   0.334E-03    0.246E-04
DAV:  11    -0.729934095340E+02   -0.11227E-05   -0.23377E-08  3248   0.154E-03    0.130E-04
DAV:  12    -0.729934097568E+02   -0.22279E-06   -0.84791E-09  3232   0.108E-03
   1 F= -.72993410E+02 E0= -.72986543E+02  d E =-.137331E-01
  in kB      43.04627    43.04627    35.74281    -0.00000    -0.00000     0.00000
  external pressure =       40.61 kB  Pullay stress =        0.00 kB
